# Thermal expansion and heat capacity: Mg5Sn4O2F14, polymorph S58

The nominal charges in Mg5Sn4O2F14 are Mg +2, Sn +2, O -2 and F -1.

Thermal expansion and heat capacity of polymorph S58, from harmonic phonons in the learned potential
Polymorph S58's values are those of ordering S58 (P1, 25 atoms) alone. It stands for 100% of the weight at 300 K, which is its own and that of any other orderings that weren't calculated and are assigned to it. It is periodic, so disorder among the sites isn't included.
| At 300 K | Value | Error bar | The bar covers |
| --- | --- | --- | --- |
| Volume expansion, first order (10⁻⁶/K) | 38.2 | ±6.6 | supercell, mesh and strain; the two theories |
| Volume expansion, quasi-harmonic over volume (10⁻⁶/K) | 44.5 | ±6.3 | the two theories; the fit's range |
| Grüneisen parameter, αBV/Cv | 0.65 | ±0.11 | supercell, mesh and strain; the two theories |
| Cp (J/(K mol of atoms)) | 21.05 | ±0.05 | supercell, mesh and strain; the expansion's bar |
| Vibrational entropy (J/(K mol of atoms)) | 24.21 | ±0.01 | supercell, mesh and strain |
| Static bulk modulus (GPa) | 42.8 | ±0.1 | supercell, mesh and strain |
| Bulk modulus, quasi-harmonic over volume (GPa) | 39.8 | ±0.1 | the fit's range |
| Cp (J/(g K)) | 0.588 | ±0.002 | supercell, mesh and strain; the expansion's bar |
| Debye temperature of the hot limit, from the mean square frequency (K) | 598 | not calculated | nothing |

Linear expansion of S58 at 300 K, to first order (10⁻⁶/K)
| Run | Along a | Along b | Along c | Least principal value | Middle | Greatest |
| --- | --- | --- | --- | --- | --- | --- |
| Main | 15.4 | 10.8 | 12.1 | 9.8 | 12.3 | 16.1 |
| Repeated with other settings | 14.9 | 12.8 | 12.4 | 9.9 | 14.2 | 16.0 |

Against temperature
| T (K) | Volume expansion, first order (10⁻⁶/K) | Volume expansion, quasi-harmonic over volume (10⁻⁶/K) | Cp, first order (J/(g K)) | Bulk modulus, quasi-harmonic over volume (GPa) |
| --- | --- | --- | --- | --- |
| 100 | 17.4 | 21.8 | 0.279 | 41.2 |
| 200 | 31.8 | 37.2 | 0.491 | 40.6 |
| 300 | 38.2 | 44.5 | 0.588 | 39.8 |
| 400 | 41.3 | 48.4 | 0.635 | 39.0 |
| 600 | 43.8 | 52.7 | 0.676 | 37.4 |
| 900 | 45.0 | 56.8 | 0.701 | 34.9 |

Sources of the error bar on the first-order volume expansion of S58, added in quadrature
| Source | Arithmetic | Change (10⁻⁶/K) |
| --- | --- | --- |
| supercell, mesh and strain | 40.14 − 38.25 | 1.89 |
| the two theories | 44.54 − 38.25 | 6.29 |

Limits and warnings
No bar covers anharmonicity beyond the quasi-harmonic level or the functional's error. Over all directions, the two runs' linear expansions of S58 differ by up to 4.8 × 10⁻⁶/K, or 76% of the range of the main run's principal values, so the anisotropy isn't resolved.
With the force constants interpolated between the supercell's own wave vectors, S58 has imaginary modes down to 0.41i THz, which are left out of any sum that meets them. At q = (−1/21, −1/21, −1/7) in the conventional cell's reciprocal axes, interpolation gives 0.41i THz, and a supercell that holds that wave vector gives 0.36 THz. So that mode is an artefact of the interpolation. False softness tends to overstate the atoms' thermal motion, and makes other values that hang on the lowest modes less sure.
For Mg in S58 40% of the rms force isn't harmonic at 600 K, so that element's motion is rough from there.
No separate long-range electric term is added to the phonons, so the splitting of longitudinal from transverse optical modes is missing at Γ and rough near it.
Values above room temperature assume that the phase survives.

Wall time and hardware
The relaxation and the phonons at rest, under strain and at each volume, with their tests, in the learned potential, for S58 (25 atoms in the cell): 126 s on one H100 and 20 CPU cores, both shared with up to five other calculations.
